# Ordering by a cluster expansion and Monte Carlo: ZrTa2In3F23

DFT here is VASP in r²SCAN+rVV10.

## The cells

The lattice of ZrTa2In3F23 (F2), in its primitive cell (Å, degrees and fractional coordinates), with the shared sites' fillings Zr 0.25, In 0.75
P1; a 5.330, b 9.753, c 16.434, α 79.7, β 81.1, γ 87.1
F 0.042 0.777 0.054
F 0.303 0.535 0.024
F 0.462 0.412 0.872
F 0.251 0.134 0.887
F 0.965 0.359 0.925
F 0.812 0.549 0.056
F 0.102 0.405 0.170
F 0.352 0.648 0.152
F 0.185 0.876 0.311
F 0.927 0.731 0.455
F 0.690 0.011 0.761
F 0.981 0.654 0.613
F 0.522 0.508 0.697
F 0.021 0.383 0.638
F 0.157 0.343 0.349
F 0.838 0.639 0.208
F 0.177 0.477 0.476
F 0.448 0.244 0.731
F 0.071 0.522 0.768
F 0.901 0.242 0.784
F 0.351 0.598 0.325
F 0.686 0.499 0.432
F 0.493 0.643 0.558
Zr/In 0.628 0.432 0.974
Zr/In 0.824 0.531 0.547
Zr/In 0.204 0.332 0.810
Ta 0.063 0.588 0.123
Ta 0.421 0.423 0.381
Zr/In 0.804 0.201 0.668
F 0.845 0.087 0.027
F 0.650 0.939 0.158
F 0.855 0.905 0.911
F 0.714 0.627 0.902
F 0.364 0.844 0.901
F 0.401 0.982 0.041
F 0.542 0.154 0.219
F 0.704 0.298 0.090
F 0.660 0.383 0.295
F 0.488 0.242 0.451
F 0.629 0.964 0.470
F 0.632 0.351 0.580
F 0.131 0.083 0.665
F 0.288 0.865 0.603
F 0.180 0.110 0.148
F 0.417 0.242 0.012
F 0.679 0.849 0.333
F 0.044 0.783 0.758
F 0.624 0.077 0.604
F 0.530 0.744 0.741
F 0.892 0.099 0.334
F 0.137 0.973 0.458
F 0.037 0.199 0.529
Zr/In 0.127 0.967 0.969
Zr/In 0.325 0.065 0.545
Zr/In 0.704 0.818 0.823
Ta 0.528 0.114 0.115
Ta 0.912 0.917 0.385
Zr/In 0.279 0.671 0.675

The last line of VASP's OSZICAR on the fine mesh, in eV for the primitive cell
O1, 58 atoms: 1 F= -.70540578E+03 E0= -.70540578E+03  d E =-.180608E-19
O2, 58 atoms: 1 F= -.70532294E+03 E0= -.70532294E+03  d E =-.160968E-42
F2-3, 58 atoms: 1 F= -.70522984E+03 E0= -.70522984E+03  d E =-.169115E-61
O4, 58 atoms: 1 F= -.70504606E+03 E0= -.70504606E+03  d E =-.256063E-16
O5, 58 atoms: 1 F= -.70500372E+03 E0= -.70500372E+03  d E =-.172291E-17
O6, 58 atoms: 1 F= -.70487494E+03 E0= -.70487494E+03  d E =-.138308E-52
O7, 58 atoms: 1 F= -.70485311E+03 E0= -.70485311E+03  d E =-.292469E-12
O8, 58 atoms: 1 F= -.70483636E+03 E0= -.70483636E+03  d E =-.160085E-39
O9, 58 atoms: 1 F= -.70467510E+03 E0= -.70467510E+03  d E =-.316311E-24
O10, 58 atoms: 1 F= -.70466151E+03 E0= -.70466151E+03  d E =-.250233E-46
O11, 58 atoms: 1 F= -.70463395E+03 E0= -.70463395E+03  d E =-.125841E-33
O12, 58 atoms: 1 F= -.70457023E+03 E0= -.70457023E+03  d E =-.446222E-81
O13, 58 atoms: 1 F= -.70453464E+03 E0= -.70453464E+03  d E =-.241230E-33
O14, 58 atoms: 1 F= -.70405899E+03 E0= -.70405899E+03  d E =-.123528E-42

Orderings in DFT, in meV per atom from the lowest. Those without an earlier name are named O with their rank
| Ordering | Atoms | Space group | Volume (Å³/atom) | Gap in r²SCAN+rVV10 (eV) | DFT | Predicted with it left out |
| --- | --- | --- | --- | --- | --- | --- |
| O1 | 58 | P1 | 13.73 | 5.538 | 0.00 | 0.90 |
| O2 | 58 | P1 | 13.62 | 5.629 | 1.43 | 4.09 |
| F2-3 | 58 | P1 | 13.77 | 5.477 | 3.03 | 4.49 |
| O4 | 58 | P1 | 13.66 | 5.459 | 6.20 | 5.78 |
| O5 | 58 | P1 | 13.60 | 5.555 | 6.93 | 4.49 |
| O6 | 58 | P1 | 13.64 | 5.394 | 9.15 | 7.78 |
| O7 | 58 | P1 | 13.66 | 5.155 | 9.53 | 9.16 |
| O8 | 58 | P1 | 13.74 | 5.334 | 9.82 | 9.57 |
| O9 | 58 | P1 | 13.95 | 5.023 | 12.60 | 13.18 |
| O10 | 58 | P1 | 13.65 | 5.087 | 12.83 | 12.94 |
| O11 | 58 | P1 | 13.80 | 5.071 | 13.31 | 13.77 |
| O12 | 58 | P1 | 13.64 | 5.085 | 14.41 | 14.06 |
| O13 | 58 | P1 | 13.59 | 5.035 | 15.02 | 13.57 |
| O14 | 58 | P1 | 13.84 | 4.978 | 23.22 | 25.06 |

## The lowest new orderings as DFT relaxed them

O1: a 5.239, b 9.762, c 16.012, α 80.4, β 80.6, γ 87.0
F 0.995 0.788 0.064
F 0.289 0.555 0.023
F 0.494 0.424 0.868
F 0.281 0.128 0.888
F 0.979 0.365 0.937
F 0.798 0.550 0.074
F 0.162 0.427 0.178
F 0.364 0.689 0.146
F 0.168 0.858 0.286
F 0.957 0.718 0.448
F 0.701 0.019 0.758
F 0.977 0.654 0.612
F 0.556 0.518 0.681
F 0.012 0.381 0.633
F 0.144 0.318 0.350
F 0.853 0.644 0.227
F 0.184 0.465 0.473
F 0.461 0.255 0.727
F 0.099 0.520 0.765
F 0.910 0.241 0.782
F 0.313 0.580 0.314
F 0.684 0.492 0.422
F 0.483 0.652 0.547
In 0.625 0.441 0.983
In 0.817 0.524 0.543
In 0.212 0.325 0.825
Ta 0.069 0.605 0.131
Ta 0.418 0.411 0.371
Zr 0.816 0.196 0.665
F 0.833 0.107 0.031
F 0.664 0.955 0.167
F 0.820 0.929 0.917
F 0.740 0.634 0.910
F 0.331 0.837 0.904
F 0.401 0.983 0.050
F 0.481 0.154 0.236
F 0.679 0.304 0.107
F 0.661 0.382 0.279
F 0.509 0.230 0.440
F 0.664 0.949 0.473
F 0.629 0.334 0.573
F 0.153 0.086 0.666
F 0.273 0.863 0.601
F 0.148 0.119 0.151
F 0.405 0.253 0.017
F 0.645 0.831 0.339
F 0.042 0.780 0.757
F 0.639 0.064 0.606
F 0.536 0.754 0.735
F 0.879 0.082 0.324
F 0.174 0.967 0.440
F 0.031 0.193 0.531
In 0.113 0.973 0.978
In 0.344 0.061 0.535
In 0.695 0.823 0.831
Ta 0.509 0.122 0.123
Ta 0.922 0.901 0.375
Zr 0.286 0.670 0.672
Energy 0.00 meV per atom.

O2: a 5.192, b 9.705, c 16.157, α 79.8, β 80.5, γ 88.3
F 0.004 0.789 0.058
F 0.292 0.552 0.024
F 0.476 0.420 0.876
F 0.266 0.154 0.886
F 0.974 0.362 0.926
F 0.799 0.547 0.078
F 0.173 0.432 0.180
F 0.380 0.698 0.141
F 0.170 0.860 0.285
F 0.968 0.724 0.448
F 0.709 0.017 0.756
F 0.942 0.648 0.619
F 0.457 0.486 0.715
F 0.020 0.381 0.634
F 0.153 0.314 0.351
F 0.864 0.649 0.225
F 0.195 0.466 0.470
F 0.457 0.236 0.732
F 0.013 0.523 0.778
F 0.922 0.244 0.780
F 0.328 0.582 0.311
F 0.698 0.495 0.420
F 0.482 0.629 0.561
In 0.636 0.439 0.987
In 0.834 0.527 0.539
Zr 0.222 0.350 0.809
Ta 0.080 0.610 0.130
Ta 0.430 0.413 0.370
Zr 0.821 0.191 0.662
F 0.835 0.104 0.030
F 0.656 0.945 0.165
F 0.818 0.933 0.913
F 0.740 0.635 0.916
F 0.334 0.845 0.900
F 0.401 0.985 0.044
F 0.483 0.148 0.234
F 0.701 0.297 0.106
F 0.673 0.382 0.278
F 0.520 0.234 0.441
F 0.672 0.951 0.470
F 0.627 0.337 0.577
F 0.160 0.088 0.663
F 0.238 0.864 0.592
F 0.148 0.103 0.152
F 0.399 0.254 0.022
F 0.645 0.826 0.341
F 0.066 0.794 0.765
F 0.639 0.060 0.604
F 0.560 0.743 0.733
F 0.877 0.086 0.318
F 0.186 0.981 0.430
F 0.033 0.195 0.530
In 0.116 0.979 0.970
In 0.344 0.059 0.532
In 0.698 0.818 0.829
Ta 0.511 0.115 0.123
Ta 0.925 0.905 0.373
In 0.261 0.678 0.677
Energy 1.43 meV per atom.

## Every temperature

Canonical Monte Carlo (mchammer), cooling 16 boxes of 12×6×4 cells with 2304 shared sites, for about 102 kept sweeps at each temperature. Energies are from the lowest ordering in DFT, and ± is the standard error over the boxes. Vibrations are left out. The random limit has 16.89 meV per atom (its height over that ordering's fitted energy varies by ± 0.91 over refits), and an entropy of 0.0776 k per atom, from which the rest is integrated. Its error grows on cooling, and can take it below zero
| T (K) | Energy (meV/atom) | Heat capacity (k per shared site) | Entropy (k/atom) | Free energy (meV/atom) |
| --- | --- | --- | --- | --- |
| 40000 | 15.72 ± 0.02 | 0.002 ± 0.000 | 0.0774 | −251.05 |
| 16000 | 13.98 ± 0.02 | 0.016 ± 0.001 | 0.0765 | −91.51 |
| 9000 | 12.01 ± 0.02 | 0.033 ± 0.001 | 0.0745 | −45.79 |
| 6000 | 10.19 ± 0.02 | 0.061 ± 0.002 | 0.0716 | −26.83 |
| 4000 | 8.04 ± 0.02 | 0.126 ± 0.007 | 0.0664 | −14.85 |
| 3000 | 6.53 ± 0.01 | 0.141 ± 0.006 | 0.0613 | −9.31 |
| 2400 | 5.42 ± 0.01 | 0.168 ± 0.008 | 0.0564 | −6.25 |
| 2000 | 4.57 ± 0.01 | 0.175 ± 0.010 | 0.0519 | −4.38 |
| 1700 | 3.88 ± 0.01 | 0.173 ± 0.009 | 0.0476 | −3.09 |
| 1450 | 3.30 ± 0.01 | 0.197 ± 0.008 | 0.0433 | −2.11 |
| 1200 | 2.64 ± 0.01 | 0.214 ± 0.008 | 0.0374 | −1.23 |
| 1139 | 2.45 ± 0.01 | 0.227 ± 0.010 | 0.0356 | −1.04 |
| 1095 | 2.33 ± 0.01 | 0.221 ± 0.010 | 0.0343 | −0.91 |
| 1050 | 2.21 ± 0.00 | 0.245 ± 0.014 | 0.0330 | −0.78 |
| 1007 | 2.07 ± 0.01 | 0.242 ± 0.011 | 0.0314 | −0.66 |
| 964 | 1.95 ± 0.00 | 0.252 ± 0.009 | 0.0300 | −0.54 |
| 920 | 1.81 ± 0.01 | 0.254 ± 0.011 | 0.0282 | −0.43 |
| 900 | 1.74 ± 0.01 | 0.258 ± 0.012 | 0.0274 | −0.39 |
| 876 | 1.67 ± 0.01 | 0.267 ± 0.010 | 0.0264 | −0.33 |
| 832 | 1.52 ± 0.01 | 0.264 ± 0.012 | 0.0245 | −0.23 |
| 780 | 1.35 ± 0.01 | 0.267 ± 0.012 | 0.0220 | −0.13 |
| 745 | 1.24 ± 0.01 | 0.287 ± 0.022 | 0.0203 | −0.06 |
| 701 | 1.10 ± 0.01 | 0.255 ± 0.022 | 0.0181 | 0.01 |
| 680 | 1.03 ± 0.01 | 0.214 ± 0.016 | 0.0169 | 0.04 |
| 600 | 0.81 ± 0.01 | 0.165 ± 0.014 | 0.0129 | 0.14 |
| 520 | 0.63 ± 0.01 | 0.088 ± 0.010 | 0.0092 | 0.22 |
| 450 | 0.53 ± 0.01 | 0.048 ± 0.010 | 0.0067 | 0.27 |
| 390 | 0.47 ± 0.01 | 0.028 ± 0.006 | 0.0050 | 0.30 |
| 340 | 0.43 ± 0.01 | 0.016 ± 0.003 | 0.0039 | 0.32 |
| 300 | 0.39 ± 0.00 | 0.011 ± 0.004 | 0.0025 | 0.33 |
| 260 | 0.38 ± 0.01 | 0.009 ± 0.004 | 0.0019 | 0.34 |
| 225 | 0.36 ± 0.00 | 0.007 ± 0.003 | 0.0010 | 0.34 |
| 195 | 0.35 ± 0.00 | 0.009 ± 0.004 | 0.0004 | 0.34 |
| 170 | 0.34 ± 0.00 | 0.004 ± 0.001 | −0.0003 | 0.34 |
| 145 | 0.33 ± 0.00 | 0.001 ± 0.001 | −0.0008 | 0.34 |
| 125 | 0.33 ± 0.00 | 0.002 ± 0.001 | −0.0011 | 0.34 |
| 105 | 0.33 ± 0.00 | 0.004 ± 0.002 | −0.0014 | 0.34 |
| 90 | 0.32 ± 0.00 | 0.004 ± 0.002 | −0.0019 | 0.34 |
| 75 | 0.32 ± 0.00 | 0.001 ± 0.001 | −0.0021 | 0.33 |
| 62 | 0.32 ± 0.00 | 0.003 ± 0.002 | −0.0023 | 0.33 |
| 50 | 0.32 ± 0.00 | 0.006 ± 0.004 | −0.0026 | 0.33 |
| 40 | 0.32 ± 0.00 | 0.002 ± 0.002 | −0.0028 | 0.33 |

Order of Zr/In in those boxes. α is the Warren–Cowley parameter of a shell, with its number of neighbours: negative where unlike neighbours are commoner than by chance. The strongest wave's share of the occupations' variance, and the correlation beyond a quarter of the box along each axis (a root mean square), are near 0 without long-range order. Both leave out the order that comes from each element's preference for kinds of site, which the next table has, so they are also 0 in a crystal that is fully ordered in that way
| T (K) | α at 3.50 Å (0.5) | α at 3.65 Å (0.5) | α at 4.00 Å (3.5) | α at 5.45 Å (8) | α at 5.97 Å (1) | Strongest wave | Far along a | Far along b | Far along c |
| --- | --- | --- | --- | --- | --- | --- | --- | --- | --- |
| 40000 | −0.082 | −0.034 | −0.009 | −0.004 | 0.006 | 0.016 | 0.02 | 0.02 | 0.02 |
| 16000 | −0.192 | −0.087 | −0.028 | −0.004 | 0.036 | 0.015 | 0.02 | 0.02 | 0.02 |
| 9000 | −0.337 | −0.143 | −0.040 | −0.007 | 0.050 | 0.015 | 0.02 | 0.02 | 0.02 |
| 6000 | −0.478 | −0.187 | −0.066 | −0.003 | 0.086 | 0.015 | 0.02 | 0.02 | 0.02 |
| 4000 | −0.679 | −0.239 | −0.083 | 0.004 | 0.118 | 0.015 | 0.02 | 0.02 | 0.02 |
| 3000 | −0.843 | −0.290 | −0.109 | 0.015 | 0.137 | 0.014 | 0.02 | 0.02 | 0.02 |
| 2400 | −0.980 | −0.339 | −0.127 | 0.030 | 0.156 | 0.014 | 0.02 | 0.02 | 0.02 |
| 2000 | −1.099 | −0.394 | −0.144 | 0.047 | 0.166 | 0.014 | 0.02 | 0.02 | 0.02 |
| 1700 | −1.196 | −0.461 | −0.166 | 0.069 | 0.179 | 0.014 | 0.02 | 0.02 | 0.02 |
| 1450 | −1.279 | −0.542 | −0.191 | 0.096 | 0.194 | 0.013 | 0.02 | 0.02 | 0.02 |
| 1200 | −1.381 | −0.674 | −0.228 | 0.144 | 0.215 | 0.012 | 0.02 | 0.02 | 0.02 |
| 1139 | −1.409 | −0.726 | −0.241 | 0.162 | 0.221 | 0.012 | 0.02 | 0.02 | 0.02 |
| 1095 | −1.428 | −0.760 | −0.251 | 0.174 | 0.226 | 0.012 | 0.02 | 0.02 | 0.02 |
| 1050 | −1.443 | −0.792 | −0.259 | 0.185 | 0.233 | 0.012 | 0.02 | 0.02 | 0.02 |
| 1007 | −1.465 | −0.839 | −0.272 | 0.202 | 0.239 | 0.011 | 0.02 | 0.02 | 0.02 |
| 964 | −1.483 | −0.880 | −0.283 | 0.217 | 0.245 | 0.011 | 0.02 | 0.02 | 0.02 |
| 920 | −1.505 | −0.933 | −0.297 | 0.237 | 0.253 | 0.011 | 0.02 | 0.02 | 0.02 |
| 900 | −1.514 | −0.957 | −0.304 | 0.247 | 0.257 | 0.010 | 0.02 | 0.02 | 0.02 |
| 876 | −1.526 | −0.986 | −0.312 | 0.257 | 0.262 | 0.010 | 0.02 | 0.02 | 0.02 |
| 832 | −1.546 | −1.043 | −0.327 | 0.278 | 0.271 | 0.010 | 0.01 | 0.01 | 0.02 |
| 780 | −1.569 | −1.116 | −0.348 | 0.309 | 0.281 | 0.009 | 0.01 | 0.01 | 0.01 |
| 745 | −1.584 | −1.168 | −0.363 | 0.329 | 0.289 | 0.009 | 0.01 | 0.01 | 0.01 |
| 701 | −1.602 | −1.228 | −0.380 | 0.354 | 0.297 | 0.008 | 0.01 | 0.01 | 0.01 |
| 680 | −1.612 | −1.264 | −0.390 | 0.369 | 0.302 | 0.008 | 0.01 | 0.01 | 0.01 |
| 600 | −1.635 | −1.373 | −0.422 | 0.418 | 0.314 | 0.006 | 0.01 | 0.01 | 0.01 |
| 520 | −1.652 | −1.463 | −0.450 | 0.460 | 0.324 | 0.005 | 0.01 | 0.01 | 0.01 |
| 450 | −1.659 | −1.524 | −0.469 | 0.490 | 0.328 | 0.004 | 0.01 | 0.01 | 0.01 |
| 390 | −1.662 | −1.563 | −0.482 | 0.513 | 0.329 | 0.003 | 0.00 | 0.00 | 0.01 |
| 340 | −1.663 | −1.585 | −0.490 | 0.526 | 0.331 | 0.003 | 0.00 | 0.00 | 0.00 |
| 300 | −1.664 | −1.609 | −0.500 | 0.542 | 0.332 | 0.002 | 0.00 | 0.00 | 0.00 |
| 260 | −1.664 | −1.621 | −0.504 | 0.550 | 0.332 | 0.001 | 0.00 | 0.00 | 0.00 |
| 225 | −1.665 | −1.634 | −0.510 | 0.559 | 0.332 | 0.001 | 0.00 | 0.00 | 0.00 |
| 195 | −1.666 | −1.642 | −0.513 | 0.565 | 0.333 | 0.001 | 0.00 | 0.00 | 0.00 |
| 170 | −1.666 | −1.648 | −0.516 | 0.570 | 0.333 | 0.000 | 0.00 | 0.00 | 0.00 |
| 145 | −1.666 | −1.653 | −0.518 | 0.573 | 0.333 | 0.000 | 0.00 | 0.00 | 0.00 |
| 125 | −1.666 | −1.656 | −0.520 | 0.576 | 0.333 | 0.000 | 0.00 | 0.00 | 0.00 |
| 105 | −1.666 | −1.658 | −0.520 | 0.577 | 0.333 | 0.000 | 0.00 | 0.00 | 0.00 |
| 90 | −1.667 | −1.661 | −0.521 | 0.579 | 0.333 | 0.000 | 0.00 | 0.00 | 0.00 |
| 75 | −1.667 | −1.662 | −0.522 | 0.580 | 0.333 | 0.000 | 0.00 | 0.00 | 0.00 |
| 62 | −1.667 | −1.663 | −0.522 | 0.581 | 0.333 | 0.000 | 0.00 | 0.00 | 0.00 |
| 50 | −1.667 | −1.664 | −0.523 | 0.582 | 0.333 | 0.000 | 0.00 | 0.00 | 0.00 |
| 40 | −1.667 | −1.665 | −0.523 | 0.582 | 0.333 | 0.000 | 0.00 | 0.00 | 0.00 |

The three sizes side by side, as 4×4×2 / 12×4×2 / 12×6×4 cells, with about 2667 / 686 / 102 kept sweeps at each temperature. A larger box whose energy stays above a smaller one's may have fallen out of equilibrium, and its entropy is then too high
| T (K) | Energy (meV/atom) | Heat capacity (k per shared site) | Strongest wave of Zr/In |
| --- | --- | --- | --- |
| 40000 | 15.67 / 15.72 / 15.72 | 0.00 / 0.00 / 0.00 | 0.10 / 0.04 / 0.02 |
| 16000 | 13.94 / 13.94 / 13.98 | 0.02 / 0.01 / 0.02 | 0.10 / 0.04 / 0.01 |
| 9000 | 11.94 / 11.99 / 12.01 | 0.04 / 0.04 / 0.03 | 0.10 / 0.04 / 0.02 |
| 6000 | 10.09 / 10.13 / 10.19 | 0.07 / 0.07 / 0.06 | 0.10 / 0.04 / 0.02 |
| 4000 | 8.01 / 8.05 / 8.04 | 0.11 / 0.11 / 0.13 | 0.10 / 0.04 / 0.01 |
| 3000 | 6.48 / 6.51 / 6.53 | 0.15 / 0.15 / 0.14 | 0.09 / 0.04 / 0.01 |
| 2400 | 5.35 / 5.40 / 5.42 | 0.17 / 0.17 / 0.17 | 0.09 / 0.04 / 0.01 |
| 2000 | 4.54 / 4.55 / 4.57 | 0.19 / 0.18 / 0.17 | 0.09 / 0.04 / 0.01 |
| 1700 | 3.87 / 3.88 / 3.88 | 0.19 / 0.20 / 0.17 | 0.08 / 0.03 / 0.01 |
| 1450 | 3.27 / 3.28 / 3.30 | 0.21 / 0.20 / 0.20 | 0.08 / 0.03 / 0.01 |
| 1200 | 2.60 / 2.62 / 2.64 | 0.23 / 0.22 / 0.21 | 0.07 / 0.03 / 0.01 |
| 1139 | 2.44 / 2.45 / 2.45 | 0.24 / 0.23 / 0.23 | 0.07 / 0.03 / 0.01 |
| 1095 | 2.31 / 2.33 / 2.33 | 0.25 / 0.25 / 0.22 | 0.07 / 0.03 / 0.01 |
| 1050 | 2.18 / 2.19 / 2.21 | 0.26 / 0.25 / 0.25 | 0.07 / 0.03 / 0.01 |
| 1007 | 2.04 / 2.07 / 2.07 | 0.25 / 0.26 / 0.24 | 0.07 / 0.03 / 0.01 |
| 964 | 1.91 / 1.92 / 1.95 | 0.26 / 0.26 / 0.25 | 0.06 / 0.03 / 0.01 |
| 920 | 1.77 / 1.80 / 1.81 | 0.27 / 0.27 / 0.25 | 0.06 / 0.03 / 0.01 |
| 900 | 1.71 / 1.73 / 1.74 | 0.27 / 0.27 / 0.26 | 0.06 / 0.03 / 0.01 |
| 876 | 1.64 / 1.66 / 1.67 | 0.26 / 0.26 / 0.27 | 0.06 / 0.03 / 0.01 |
| 832 | 1.47 / 1.51 / 1.52 | 0.27 / 0.28 / 0.26 | 0.06 / 0.02 / 0.01 |
| 780 | 1.30 / 1.34 / 1.35 | 0.29 / 0.27 / 0.27 | 0.05 / 0.02 / 0.01 |
| 745 | 1.20 / 1.23 / 1.24 | 0.28 / 0.28 / 0.29 | 0.05 / 0.02 / 0.01 |
| 701 | 1.05 / 1.09 / 1.10 | 0.28 / 0.25 / 0.25 | 0.04 / 0.02 / 0.01 |
| 680 | 0.97 / 1.02 / 1.03 | 0.26 / 0.27 / 0.21 | 0.04 / 0.02 / 0.01 |
| 600 | 0.72 / 0.79 / 0.81 | 0.23 / 0.19 / 0.17 | 0.03 / 0.02 / 0.01 |
| 520 | 0.55 / 0.60 / 0.63 | 0.15 / 0.14 / 0.09 | 0.02 / 0.01 / 0.01 |
| 450 | 0.47 / 0.48 / 0.53 | 0.10 / 0.09 / 0.05 | 0.01 / 0.01 / 0.00 |
| 390 | 0.40 / 0.42 / 0.47 | 0.06 / 0.05 / 0.03 | 0.01 / 0.01 / 0.00 |
| 340 | 0.37 / 0.37 / 0.43 | 0.05 / 0.04 / 0.02 | 0.01 / 0.00 / 0.00 |
| 300 | 0.35 / 0.35 / 0.39 | 0.03 / 0.02 / 0.01 | 0.00 / 0.00 / 0.00 |
| 260 | 0.33 / 0.34 / 0.38 | 0.03 / 0.02 / 0.01 | 0.00 / 0.00 / 0.00 |
| 225 | 0.33 / 0.32 / 0.36 | 0.02 / 0.01 / 0.01 | 0.00 / 0.00 / 0.00 |
| 195 | 0.32 / 0.32 / 0.35 | 0.01 / 0.01 / 0.01 | 0.00 / 0.00 / 0.00 |
| 170 | 0.32 / 0.32 / 0.34 | 0.01 / 0.01 / 0.00 | 0.00 / 0.00 / 0.00 |
| 145 | 0.32 / 0.32 / 0.33 | 0.00 / 0.00 / 0.00 | 0.00 / 0.00 / 0.00 |
| 125 | 0.32 / 0.32 / 0.33 | 0.00 / 0.00 / 0.00 | 0.00 / 0.00 / 0.00 |
| 105 | 0.32 / 0.32 / 0.33 | 0.00 / 0.00 / 0.00 | 0.00 / 0.00 / 0.00 |
| 90 | 0.32 / 0.32 / 0.32 | 0.00 / 0.00 / 0.00 | 0.00 / 0.00 / 0.00 |
| 75 | 0.32 / 0.32 / 0.32 | 0.00 / 0.00 / 0.00 | 0.00 / 0.00 / 0.00 |
| 62 | 0.32 / 0.32 / 0.32 | 0.00 / 0.00 / 0.00 | 0.00 / 0.00 / 0.00 |
| 50 | 0.32 / 0.32 / 0.32 | 0.00 / 0.00 / 0.01 | 0.00 / 0.00 / 0.00 |
| 40 | 0.32 / 0.32 / 0.32 | 0.00 / 0.00 / 0.00 | 0.00 / 0.00 / 0.00 |
